# Local structure and the atoms' vibrations: Ag4B2OF8, polymorph S2

The nominal charges in Ag4B2OF8 are Ag +1, B +3, O -2 and F -1.

Local structure and the atoms' vibrations of polymorph S2: near contacts, from the learned potential's harmonic phonons
| Pair | Contacts in the primitive cell | Mean length (Å) | Static variance (Å²) | Thermal σ² at 20 K (Å²) | At 300 K | Range of lengths (Å) | Range of σ² at 300 K |
| --- | --- | --- | --- | --- | --- | --- | --- |
| B–O | 4 | 1.418 | 0.0000 | 0.0024 | 0.0025 | 1.416 to 1.420 | 0.0025 to 0.0025 |
| B–F | 28 | 1.407 | 0.0002 | 0.0025 | 0.0026 | 1.387 to 1.425 | 0.0024 to 0.0028 |
| Ag–O | 12 | 2.179 | 0.0002 | 0.0031 | 0.0058 | 2.168 to 2.198 | 0.0052 to 0.0068 |
| Ag–F | 4 | 2.194 | 0.0000 | 0.0037 | 0.0075 | 2.191 to 2.196 | 0.0074 to 0.0077 |

The atoms' vibrations in S2, where β is the reduced partition function ratio for a nominal isotope one unit heavier than the element's mean mass
| Element | Kinetic energy at 300 K (meV) | Mean force constant (N/m) | 1000 ln β per mass unit at 300 K | At 600 K |
| --- | --- | --- | --- | --- |
| B | 88.93 | 584 | 164.26 | 50.71 |
| O | 60.07 | 325 | 48.45 | 13.78 |
| F | 50.02 | 198 | 21.75 | 6.07 |
| Ag | 39.62 | 74 | 0.30 | 0.08 |

Limits and warnings
The motion is harmonic, so the peaks are symmetric. These values have no error bar of their own.
In S2 55% of the rms force at 600 K isn't harmonic, so its values at that temperature and above are rough.
For Ag in S2 45% of the rms force isn't harmonic at 300 K, so that element's motion is rough from there.
No separate long-range electric term is added to the phonons, so the splitting of longitudinal from transverse optical modes is missing at Γ and rough near it.
Neutrons are strongly absorbed by natural B, and that absorption is left out.

Wall time and hardware
The phonons, the pair distributions and the neutron spectra together, in the learned potential, for S2 (60 atoms in the cell): 139 s on one H100 and 20 CPU cores, both shared with up to five other calculations.
